# The study of a defect for F1-1: Mg5Zn8Sn5O4F28

Its self-consistent runs, the preliminary ones and those for corrections included. Energies and band edges depend on the cutoff and k-points, and different programs and functionals share no zero. A gap that is reported also takes in k-points off these meshes
| Program | Functional | Cutoff (eV) | Cell | Å³/atom | k-points | Energy (eV) | Band edges on its mesh (eV) | Pressure (GPa) | Largest force (eV/Å) |
| --- | --- | --- | --- | --- | --- | --- | --- | --- | --- |
| Our DFT code | r2scan+rvv10 | 500 | Mg5Zn8Sn5O4F28 | 12.729 | 12 | −91390.11105 | 5.9518 9.1287 | −0.082 | 0.0971 |
| Our DFT code | r2scan+rvv10 | 500 | Mg5Zn8Sn5O4F28 | 12.740 | 12 | −91390.11860 | 5.9579 9.1394 | 0.000 | 0.0046 |
| Our DFT code | r2scan+rvv10 | 500 | Mg5Zn8Sn5O4F28 | 12.740 | 37 | −91390.11863 | 5.9555 9.1800 | 0.001 | 0.0046 |
| Our DFT code | r2scan (the frozen core as stored) | 500 | Mg5Zn8Sn5O4F28 | 12.740 | 12 | −91421.50005 | 5.9793 9.2031 | 1.157 | 0.0150 |
| Our DFT code | r2scan (the frozen core as stored) | 500 | Mg5Zn8Sn5O4F28 | 12.740 | 37 | −91421.50008 | 5.9770 9.2431 | 1.157 | 0.0150 |
| Our DFT code | r2scan (the frozen core as stored) | 500 | Mg5Zn8Sn5O4F28 | 12.740 | 37 | −91421.50008 | 5.9770 9.2431 |  |  |
| Our DFT code | hse06 (the frozen core as stored) | 500 | Mg5Zn8Sn5O4F28 | 12.740 | 6 | −91248.47386 | 5.5936 9.5102 |  |  |
| Our DFT code | r2scan (the frozen core as stored) | 500 | Mg5Zn8Sn5O4F28 | 12.740 | 23 | −91421.50008 | 5.9755 9.2667 | 1.157 | 0.0150 |
| VASP | r2scan | 420 | Mg5Zn8Sn5O4F28 | 12.740 | 23 | −461.93216 |  | −3.531 | 0.1855 |
| VASP | r2scan+rvv10 | 420 | Mg5Zn8Sn5O4F28 | 12.740 | 23 | −448.90199 |  | −4.658 | 0.2042 |
| Our DFT code | r2scan | 500 | Mg5Zn8Sn5O4F28 | 12.740 | 12 | −91421.50224 | 5.9811 9.2039 | 1.165 | 0.0169 |
| Our DFT code | r2scan | 500 | Mg5Zn8Sn5O4F28 | 12.740 | 37 | −91421.50228 | 5.9788 9.2438 | 1.165 | 0.0169 |
| Our DFT code | r2scan | 500 | Mg5Zn8Sn5O4F28 | 12.740 | 12 | −91421.50224 | 5.9811 9.2039 |  |  |
| VASP | r2scan+rvv10 | 420 | Mg2 | 22.578 | 105 | −8.04282 |  | −0.419 | 0.0000 |
| VASP | r2scan+rvv10 (spin) | 420 | O2 | 764.940 | 1 | −11.34130 |  | −0.025 | 1.5171 |
| VASP | r2scan+rvv10 | 420 | Sc2 | 24.910 | 100 | −22.16573 |  | −0.393 | 0.0000 |
| VASP | r2scan+rvv10 | 420 | Sn2 | 35.394 | 35 | −48.67531 |  | −0.594 | 0.0000 |
| VASP | r2scan+rvv10 | 420 | Zn2 | 14.347 | 150 | −17.13515 |  | −1.587 | 0.0000 |
| Our DFT code | r2scan+rvv10 (spin) | 500 | Mg2F4 | 10.794 | 24 | −7101.04069 | 1.8489 9.8710 | −0.503 | 0.0111 |
| Our DFT code | r2scan+rvv10 | 500 | Mg2F4 | 10.754 | 18 | −7101.04111 | 1.8852 9.9327 | −0.095 | 0.0041 |
| Our DFT code | r2scan+rvv10 | 500 | Mg2F4 | 10.754 | 70 | −7101.04113 | 1.8852 9.9327 | −0.094 | 0.0041 |
| Our DFT code | r2scan+rvv10 (spin) | 500 | Sn8F16 | 18.086 | 9 | −61255.21516 | 4.3011 7.9203 | −1.739 | 0.1074 |
| Our DFT code | r2scan+rvv10 | 500 | Sn8F16 | 16.646 | 9 | −61255.41915 | 5.3893 8.7202 | −0.078 | 0.0292 |
| Our DFT code | r2scan+rvv10 | 500 | Sn8F16 | 16.646 | 40 | −61255.41908 | 5.4492 8.7203 | −0.077 | 0.0293 |
| Our DFT code | r2scan+rvv10 (spin) | 500 | Zn2F4 | 11.515 | 24 | −9890.69301 | 3.2801 7.4971 | −1.147 | 0.0054 |
| Our DFT code | r2scan+rvv10 | 500 | Zn2F4 | 11.397 | 18 | −9890.69553 | 3.4540 7.6770 | 0.060 | 0.0053 |
| Our DFT code | r2scan+rvv10 | 500 | Zn2F4 | 11.397 | 69 | −9890.69556 | 3.4540 7.6770 | 0.060 | 0.0053 |
| Our DFT code | r2scan+rvv10 (spin) | 500 | Sn2O4 | 12.091 | 24 | −14347.62643 | 8.8594 10.6065 | −1.391 | 0.0435 |
| Our DFT code | r2scan+rvv10 | 500 | Sn2O4 | 11.988 | 15 | −14347.62796 | 8.9892 10.8200 | 0.239 | 0.0072 |
| Our DFT code | r2scan+rvv10 | 500 | Sn2O4 | 11.988 | 64 | −14347.62941 | 8.9886 10.8198 | 0.264 | 0.0081 |
| Our DFT code | r2scan+rvv10 (spin) | 500 | Sn4F8 | 16.429 | 16 | −30627.77489 | 5.8311 9.0410 | −0.020 | 0.0038 |
| Our DFT code | r2scan+rvv10 | 500 | Sn4F8 | 16.429 | 12 | −30627.77484 | 5.8311 9.0410 | −0.019 | 0.0039 |
| Our DFT code | r2scan+rvv10 | 500 | Sn4F8 | 16.429 | 45 | −30627.77507 | 5.8311 9.0410 | −0.020 | 0.0038 |
| Our DFT code | r2scan+rvv10 (spin) | 500 | Sc4F12 | 10.656 | 18 | −18305.54359 | 4.4418 10.9787 | −1.491 | 0.0456 |
| Our DFT code | r2scan+rvv10 | 500 | Sc4F12 | 10.463 | 12 | −18305.56536 | 4.6787 11.2437 | 0.006 | 0.0208 |
| Our DFT code | r2scan+rvv10 | 500 | Sc4F12 | 10.463 | 54 | −18305.56539 | 4.6787 11.2482 | 0.007 | 0.0208 |

Its other runs
| Program | Run | Functional | Cutoff or basis | Atoms | k-mesh | Charge | Energy (eV) | Levels round the gap (eV) |
| --- | --- | --- | --- | --- | --- | --- | --- | --- |
| VASP | supercell | pbesol | 420 eV | 100 | one point |  | −484.39668 | 1.663 1.688 4.607 4.677 |
| VASP | supercell | pbesol | 420 eV | 100 | one point | +1 | −493.43397 | 1.755 1.782 4.649 4.713 |
| VASP | supercell | pbesol | 420 eV | 100 | one point | +1 | −493.49819 | 1.714 1.820 4.651 4.719 |
| VASP | supercell | pbesol | 420 eV | 100 | one point | +1 | −493.47863 | 1.734 1.771 4.642 4.733 |
| VASP | supercell | pbesol | 420 eV | 100 | one point | -1 | −485.95334 | 1.768 2.033 4.554 4.741 |
| VASP | supercell | pbesol | 420 eV | 100 | one point | -1 | −485.19055 | 1.847 3.541 4.452 4.738 |
| VASP | supercell | pbesol | 420 eV | 100 | one point | -1 | −485.95371 | 1.767 2.031 4.554 4.743 |
| VASP | supercell | pbesol | 420 eV | 100 | one point | -1 | −485.95325 | 1.768 2.039 4.555 4.744 |
| VASP | supercell | pbesol | 420 eV | 100 | one point | -1 | −485.95391 | 1.766 2.047 4.558 4.740 |
| VASP | supercell | pbesol | 420 eV | 100 | one point | +1 | −493.49897 | 1.720 1.808 4.645 4.720 |
| VASP | supercell | pbesol | 420 eV | 100 | one point |  | −489.14833 | 1.784 3.674 4.661 4.771; 1.660 1.797 4.112 4.680 |
| VASP | supercell | pbesol | 420 eV | 100 | one point |  | −489.16599 | 1.822 3.842 4.552 4.765; 1.629 1.826 4.333 4.632 |
| VASP | supercell | pbesol | 420 eV | 100 | one point |  | −489.14502 | 1.802 3.697 4.665 4.776; 1.661 1.816 4.130 4.684 |
| VASP | supercell | r2scan+rvv10 | 420 eV | 100 | one point |  | −897.79042 | 2.020 2.046 5.310 5.524 |
| VASP | supercell | r2scan+rvv10 | 420 eV | 100 | one point | +1 | −909.60635 | 2.073 2.179 5.400 5.565 |
| VASP | supercell | r2scan+rvv10 | 420 eV | 100 | one point | -1 | −900.26875 | 2.222 3.955 5.156 5.565 |
| VASP | supercell | r2scan+rvv10 | 420 eV | 100 | one point |  | −904.86440 | 2.195 4.143 5.310 5.584; 1.952 2.197 5.022 5.415 |
| VASP | supercell distorted for a carrier | pbesol | 420 eV | 100 | one point | +1 | −492.53159 | 1.847 1.913 2.921 3.132 |
| VASP | supercell distorted for a carrier | pbesol | 420 eV | 100 | one point | +1 | −492.08189 | 1.725 1.913 2.882 4.676 |
| VASP | supercell distorted for a carrier | pbesol | 420 eV | 100 | one point | +1 | −492.68656 | 1.447 1.954 3.244 4.259 |
| VASP | supercell distorted for a carrier | pbesol | 420 eV | 100 | one point | +1 | −492.29782 | 1.748 1.779 2.770 4.648 |
| VASP | supercell distorted for a carrier | r2scan+rvv10 | 420 eV | 100 | one point | +1 | −908.57438 | 2.214 2.301 3.476 3.684 |
| VASP | supercell distorted for a carrier | r2scan+rvv10 | 420 eV | 100 | one point | +1 | −908.12001 | 2.077 2.150 3.299 5.380 |
| VASP | supercell | pbesol | 420 eV | 100 | one point | +1 | −493.50072 | 1.715 1.816 4.644 4.719 |
| VASP | supercell | pbesol | 420 eV | 100 | one point | +1 | −493.49782 | 1.712 1.815 4.635 4.716 |
| VASP | supercell | pbesol | 420 eV | 100 | one point |  | −484.39555 | 1.660 1.685 4.606 4.676 |

Further known sources of error: forms, sites, paths or phases that the search missed.
